# Inelastic neutron scattering: Ga2Sb5F21, polymorph S114

The nominal charges in Ga2Sb5F21 are Ga +3, Sb +3 and F -1.

Inelastic neutron scattering of polymorph S114: peaks of a powder's coherent one-phonon spectrum at 20 K, from the learned potential's phonons, averaged over Q from 2 to 10 1/Å
A peak is a bin, 1.08 meV wide, that stands over three combined standard errors above the dip between it and any higher one. The search starts after the first bin that lies wholly above 0.1 THz, and at most the ten highest are listed.
| Energy (meV) | THz | S (fm² per meV and atom) | Standard error of S over ten batches of directions |
| --- | --- | --- | --- |
| 4.9 | 1.17 | 0.2893 | ±0.0041 |
| 25.4 | 6.13 | 0.0788 | ±0.0012 |
| 31.8 | 7.70 | 0.0569 | ±0.0008 |
| 34.0 | 8.22 | 0.0509 | ±0.0007 |
| 40.5 | 9.79 | 0.0208 | ±0.0005 |
| 43.7 | 10.57 | 0.0178 | ±0.0003 |
| 53.4 | 12.92 | 0.0170 | ±0.0002 |
| 65.3 | 15.79 | 0.0222 | ±0.0006 |
| 70.7 | 17.10 | 0.0181 | ±0.0003 |
| 77.2 | 18.66 | 0.0184 | ±0.0002 |

Limits and warnings
The bars cover the sampling alone. Incoherent scattering, absorption, scattering by several phonons and the modes' widths are left out, as is which Q and E an instrument can reach.
With the force constants interpolated between the supercell's own wave vectors, S114 has imaginary modes down to 0.47i THz, which are left out of any sum that meets them. At q = (0, −1/12, −1/3) in the conventional cell's reciprocal axes, interpolation gives 0.47i THz, and a supercell that holds that wave vector gives 0.20 THz. So that mode is an artefact of the interpolation. False softness tends to overstate the atoms' thermal motion, and makes other values that hang on the lowest modes less sure.
In S114 43% of the rms force at 300 K isn't harmonic, so its values at that temperature and above are rough.
No separate long-range electric term is added to the phonons, so the splitting of longitudinal from transverse optical modes is missing at Γ and rough near it.

Wall time and hardware
The phonons, the pair distributions and the neutron spectra together, in the learned potential, for S114 (56 atoms in the cell): 99 s on one H100 and 20 CPU cores, both shared with up to five other calculations.
